# Phonons of RbMgH3 in DFT: KRb4Mg9Au4H27

Calculated with VASP (r²SCAN+rVV10) and phonopy.

## The displacements

| Run | Atom | Displacement (Å) | Energy above the undisplaced cell (meV) | Restoring force over displacement (eV/Å²) | Electronic steps |
| --- | --- | --- | --- | --- | --- |
| 1 | H 1 | 0.0000 −0.0116 0.0163 | 0.70 | 3.110 | 8 |
| 2 | H 19 | 0.0173 0.0100 0.0000 | 0.48 | 2.437 | 9 |
| 3 | H 19 | 0.0000 0.0000 0.0200 | 0.61 | 2.889 | 9 |
| 4 | Mg 55 | 0.0000 −0.0116 0.0163 | 1.59 | 7.974 | 11 |
| 5 | Mg 67 | 0.0000 −0.0116 0.0163 | 1.18 | 5.816 | 10 |
| 6 | Rb 73 | 0.0000 −0.0116 0.0163 | 0.67 | 3.293 | 9 |
| 7 | Rb 79 | 0.0000 −0.0116 0.0163 | 0.13 | 2.809 | 9 |
| 8 | H 1 | −0.0000 0.0116 −0.0163 | 0.57 | 3.039 | 10 |
| 9 | H 19 | −0.0173 −0.0100 0.0000 | 0.53 | 2.434 | 8 |
| 10 | H 19 | 0.0000 0.0000 −0.0200 | 0.57 | 2.891 | 9 |
| 11 | Mg 55 | −0.0000 0.0116 −0.0163 | 1.66 | 8.092 | 9 |
| 12 | Rb 73 | −0.0000 0.0116 −0.0163 | 0.67 | 3.276 | 9 |
| 13 | Rb 79 | −0.0000 0.0116 −0.0163 | 1.01 | 2.784 | 9 |
| 14 | Mg 67 | −0.0000 0.0116 −0.0163 | 1.18 | 5.817 | 9 |

## The run that the report quotes

```
DAV:   3    -0.575119215227E+03    0.67764E-03   -0.31125E-02   664   0.243E-01    0.845E+00
DAV:   4    -0.575117941628E+03    0.12736E-02   -0.17832E-02   496   0.300E-01    0.886E-01
DAV:   5    -0.575118526763E+03   -0.58513E-03   -0.26775E-03   520   0.115E-01    0.178E+00
DAV:   6    -0.575118466907E+03    0.59857E-04   -0.78572E-04   648   0.477E-02    0.627E-01
DAV:   7    -0.575118474129E+03   -0.72227E-05   -0.39738E-05   456   0.101E-02    0.742E-01
DAV:   8    -0.575118465266E+03    0.88637E-05   -0.45224E-05   504   0.154E-02    0.145E-01
DAV:   9    -0.575118467950E+03   -0.26848E-05   -0.32281E-06   344   0.505E-03
   1 F= -.57511847E+03 E0= -.57511847E+03  d E =-.146251E-31
```

```
  FREE ENERGIE OF THE ION-ELECTRON SYSTEM (eV)
  ---------------------------------------------------
  free  energy   TOTEN  =      -575.11846795 eV

  energy  without entropy=     -575.11846795  energy(sigma->0) =     -575.11846795
 POSITION                                       TOTAL-FORCE (eV/Angst)
 -----------------------------------------------------------------------------------
      4.18718      2.41747     10.65047         0.015070      0.016356     -0.019560
      1.26057     -2.65157     10.65047         0.008846      0.004629     -0.001637
      7.11378     -2.65157     10.65047         0.009896      0.005107     -0.001612
      0.00000     -5.30313      3.55016         0.000072      0.010464      0.000962
      5.85321     -5.30313      3.55016        -0.000072      0.010464      0.000962
      2.92661     -0.23410      3.55016        -0.000000      0.010067      0.001896
      1.26057     -7.48650      3.55016         0.008655     -0.004745      0.001683
      7.11378      2.65157      3.55016         0.009057     -0.005033      0.001306
      4.18718     -2.41747      3.55016         0.008971     -0.005459      0.001299
      1.66604     -7.72060     10.65047        -0.015070      0.016356     -0.019560
      7.51925      2.41747     10.65047        -0.009896      0.005107     -0.001612
      4.59265     -2.65157     10.65047        -0.008846      0.004629     -0.001637
      2.92661      0.23410     10.65047        -0.000000      0.000529     -0.014164
      0.00000     -4.83493     10.65047         0.000763     -0.011408     -0.001383
      5.85321     -4.83493     10.65047        -0.000763     -0.011408     -0.001383
      7.51925     -2.41747      3.55016        -0.009057     -0.005033      0.001306
      4.59265      2.65157      3.55016        -0.008655     -0.004745      0.001683
      1.66604     -2.41747      3.55016        -0.008971     -0.005459      0.001299
      2.92661     -6.75265     13.06852        -0.000000      0.010330     -0.010821
      0.00000     -1.68362     13.06852        -0.001459      0.000143     -0.002472
      5.85321     -1.68362     13.06852         0.001459      0.000143     -0.002472
      1.45806      0.84181     13.06852         0.003687      0.008859     -0.016358
      7.31127      0.84181     13.06852         0.000656     -0.001117     -0.002570
      4.38466     -4.22722     13.06852        -0.002775     -0.002224     -0.002246
      4.39516      0.84181     13.06852        -0.003687      0.008859     -0.016358
      1.46855     -4.22722     13.06852         0.002775     -0.002224     -0.002246
      7.32176     -4.22722     13.06852        -0.000656     -0.001117     -0.002570
      7.31127     -0.84181      5.96821        -0.002326      0.001401      0.000089
      4.38466     -5.91084      5.96821        -0.002972      0.001385      0.000487
      1.45806     -0.84181      5.96821        -0.002725      0.001756      0.000269
      1.46855     -5.91084      1.13210         0.002897      0.001918      0.000497
      7.32176      4.22722      1.13210         0.001847      0.001302      0.001295
      4.39516     -0.84181      1.13210         0.002655     -0.000377      0.003333
      0.00000     -8.45445      5.96821         0.000144     -0.003042      0.000275
      5.85321      1.68362      5.96821        -0.000144     -0.003042      0.000275
      2.92661     -3.38541      5.96821         0.000000     -0.003200      0.000022
      1.45806      0.84181      8.23241        -0.001659      0.000550      0.003067
      7.31127      0.84181      8.23241        -0.002595     -0.001372      0.001217
      4.38466     -4.22722      8.23241        -0.002894     -0.002156      0.001445
      0.00000     -8.45445      1.13210        -0.001591     -0.001286      0.003292
      5.85321      1.68362      1.13210         0.001591     -0.001286      0.003292
      2.92661     -3.38541      1.13210         0.000000     -0.003822      0.001105
      7.31127     -0.84181      1.13210        -0.001847      0.001302      0.001295
      4.38466     -5.91084      1.13210        -0.002897      0.001918      0.000497
      1.45806     -0.84181      1.13210        -0.002655     -0.000377      0.003333
      4.39516      0.84181      8.23241         0.001659      0.000550      0.003067
      1.46855     -4.22722      8.23241         0.002894     -0.002156      0.001445
      7.32176     -4.22722      8.23241         0.002595     -0.001372      0.001217
      2.92661     -6.75265      8.23241        -0.000000      0.000781      0.004769
      0.00000     -1.68362      8.23241        -0.000048      0.002989      0.001092
      5.85321     -1.68362      8.23241         0.000048      0.002989      0.001092
      1.46855     -5.91084      5.96821         0.002972      0.001385      0.000487
      7.32176      4.22722      5.96821         0.002326      0.001401      0.000089
      4.39516     -0.84181      5.96821         0.002725      0.001756      0.000269
      2.92661     -8.43677     11.99847         0.000000     -0.071990      0.149242
      0.00000     -3.37935     12.01475        -0.000629      0.001011      0.006853
      5.85321     -3.37935     12.01475         0.000629      0.001011      0.006853
      0.00000     -6.75871      4.91444        -0.000124     -0.000241     -0.000888
      5.85321      3.37935      4.91444         0.000124     -0.000241     -0.000888
      2.92661     -1.68968      4.91444        -0.000000      0.000180     -0.000812
      0.00000     -6.75871      2.18587        -0.000127     -0.001514     -0.003526
      5.85321      3.37935      2.18587         0.000127     -0.001514     -0.003526
      2.92661     -1.68968      2.18587        -0.000000      0.001728     -0.004594
      2.92661      1.68968      9.28618         0.000000     -0.010649     -0.052652
      0.00000     -3.37935      9.28618         0.000099      0.000545     -0.001396
      5.85321     -3.37935      9.28618        -0.000099      0.000545     -0.001396
      5.85321     -0.00000      7.10031         0.000797     -0.000645     -0.002074
      2.92661     -5.06903      7.10031        -0.000000      0.002065     -0.002898
      0.00000      0.00000      7.10031        -0.000797     -0.000645     -0.002074
      5.85321     -0.00000      0.00000        -0.007172      0.004051     -0.004689
      2.92661     -5.06903      0.00000        -0.000000      0.001519      0.001202
      0.00000      0.00000      0.00000         0.007172      0.004051     -0.004689
      5.85321     -0.00000     10.65047         0.000531     -0.001849      0.003798
      2.92661     -5.06903     10.65047        -0.000000      0.011884     -0.001457
      0.00000      0.00000     10.65047        -0.000531     -0.001849      0.003798
      5.85321     -0.00000      3.55016        -0.000321      0.000099     -0.001348
      2.92661     -5.06903      3.55016        -0.000000     -0.000123     -0.000998
      0.00000      0.00000      3.55016         0.000321      0.000099     -0.001348
      2.92661      1.68968      5.74107        -0.000000     -0.000250      0.025169
      0.00000     -3.37935      5.74107        -0.000018      0.000101      0.025972
      5.85321     -3.37935      5.74107         0.000018      0.000101      0.025972
      0.00000     -6.75871     12.84138        -0.002016     -0.001537      0.031832
      5.85321      3.37935     12.84138         0.002016     -0.001537      0.031832
      2.92661     -1.68968     12.84138        -0.000000      0.014117      0.027435
      0.00000     -6.75871      8.45955        -0.001626      0.000695     -0.028555
      5.85321      3.37935      8.45955         0.001626      0.000695     -0.028555
      2.92661     -1.68968      8.45955        -0.000000     -0.000024     -0.027222
      2.92661      1.68968      1.35924         0.000000     -0.002642     -0.039802
      0.00000     -3.37935      1.35924        -0.000085      0.000392     -0.027457
      5.85321     -3.37935      1.35924         0.000085      0.000392     -0.027457
 -----------------------------------------------------------------------------------
    total drift:                                0.000000      0.000035     -0.000076
```

## Frequencies at the wave vectors that the supercell holds, in THz

(−0.333, −0.333, 0.000): 2.26 2.26 2.47 2.47 2.56 2.59 2.59 2.61 2.67 2.67 2.73 2.84 2.88 2.88 2.88 3.02 3.15 3.15 5.25 5.25 5.73 6.03 6.13 6.13 6.23 6.23 6.46 6.81 6.81 6.87 7.00 7.12 7.12 7.26 10.41 10.41 17.01 17.01 18.32 18.32 18.44 18.44 18.44 19.90 20.10 20.11 20.11 20.45 20.71 21.10 21.10 21.24 21.24 21.28 21.99 21.99 23.19 23.29 23.33 23.33 23.36 23.36 26.03 26.03 26.33 26.50 27.11 27.60 27.60 27.94 28.84 28.84 29.89 29.94 31.46 31.46 31.95 31.95 32.24 32.24 32.47 32.75 35.00 35.00 37.57 37.57 37.98 37.98 39.26 39.41
